# A shear to the peak of the stress for S4: NaZn2AsSe

Its self-consistent runs. A gap that is reported also takes in k-points off these meshes
| Program | Functional | Cutoff (eV) | Cell | Å³/atom | k-points | Energy (eV) | Band edges on its mesh (eV) | Pressure (GPa) | Largest force (eV/Å) |
| --- | --- | --- | --- | --- | --- | --- | --- | --- | --- |
| Our DFT code | r2scan+rvv10 | 500 | Na2Zn4As2Se2 | 21.062 | 91 | −36961.71675 | 7.4455 8.3001 | −0.027 | 0.0017 |
| Our DFT code | r2scan+rvv10 | 500 | Na2Zn4As2Se2 | 21.273 | 91 | −36961.70695 | 7.3319 8.1357 | −0.596 | 0.0006 |
| Our DFT code | r2scan+rvv10 | 500 | Na2Zn4As2Se2 | 21.273 | 91 | −36961.70692 | 7.3335 8.1356 | −0.596 | 0.0006 |
| Our DFT code | r2scan+rvv10 | 500 | Na2Zn4As2Se2 | 21.273 | 91 | −36961.71633 | 7.3365 8.1779 | −0.340 | 0.0012 |
| Our DFT code | r2scan+rvv10 | 500 | Na2Zn4As2Se2 | 21.062 | 91 | −36961.71375 | 7.4825 8.3001 | −0.022 | 0.0020 |
| Our DFT code | r2scan+rvv10 | 500 | Na2Zn4As2Se2 | 21.062 | 91 | −36961.71551 | 7.4455 8.3001 | −0.025 | 0.0017 |
| Our DFT code | r2scan+rvv10 | 500 | Na2Zn4As2Se2 | 21.105 | 91 | −36961.71810 | 7.4413 8.2906 | 0.003 | 0.0007 |
| Our DFT code | r2scan+rvv10 | 500 | Na2Zn4As2Se2 | 21.105 | 91 | −36961.71810 | 7.4407 8.2902 | 0.001 | 0.0016 |
| Our DFT code | r2scan+rvv10 | 500 | Na2Zn4As2Se2 | 21.229 | 91 | −36961.67985 | 7.4350 8.2566 | 0.153 | 0.0006 |
| Our DFT code | r2scan+rvv10 | 500 | Na2Zn4As2Se2 | 21.232 | 91 | −36961.68923 | 7.3889 8.2176 | −0.129 | 0.0004 |
| Our DFT code | r2scan+rvv10 | 500 | Na2Zn4As2Se2 | 21.140 | 91 | −36961.69002 | 7.4353 8.2719 | 0.006 | 0.0014 |
| Our DFT code | r2scan+rvv10 | 500 | Na2Zn4As2Se2 | 21.141 | 91 | −36961.69004 | 7.4349 8.2704 | −0.001 | 0.0021 |
| Our DFT code | r2scan+rvv10 | 500 | Na2Zn4As2Se2 | 21.190 | 91 | −36961.60265 | 7.4284 8.2415 | 0.086 | 0.0013 |
| Our DFT code | r2scan+rvv10 | 500 | Na2Zn4As2Se2 | 21.263 | 91 | −36961.60319 | 7.3953 8.2004 | −0.005 | 0.0027 |
| Our DFT code | r2scan+rvv10 | 500 | Na2Zn4As2Se2 | 21.383 | 91 | −36961.46859 | 7.3579 8.1239 | 0.126 | 0.0011 |
| Our DFT code | r2scan+rvv10 | 500 | Na2Zn4As2Se2 | 21.476 | 91 | −36961.46991 | 7.3097 8.0702 | 0.019 | 0.0008 |
| Our DFT code | r2scan+rvv10 | 500 | Na2Zn4As2Se2 | 21.491 | 91 | −36961.47012 | 7.2996 8.0616 | −0.003 | 0.0010 |
| Our DFT code | r2scan+rvv10 | 500 | Na2Zn4As2Se2 | 21.718 | 91 | −36961.35276 | 7.2170 7.8891 | 0.167 | 0.0003 |
| Our DFT code | r2scan+rvv10 | 500 | Na2Zn4As2Se2 | 21.789 | 91 | −36961.40752 | 7.1436 7.8591 | −0.136 | 0.0001 |
| Our DFT code | r2scan+rvv10 | 500 | Na2Zn4As2Se2 | 21.721 | 91 | −36961.44937 | 7.1569 7.9045 | −0.183 | 0.0012 |
| Our DFT code | r2scan+rvv10 | 500 | Na2Zn4As2Se2 | 21.611 | 91 | −36961.47824 | 7.2008 7.9746 | −0.118 | 0.0018 |
| Our DFT code | r2scan+rvv10 | 500 | Na2Zn4As2Se2 | 21.497 | 91 | −36961.49179 | 7.2614 8.0483 | 0.011 | 0.0004 |
| Our DFT code | r2scan+rvv10 | 500 | Na2Zn4As2Se2 | 21.480 | 91 | −36961.49266 | 7.2736 8.0610 | 0.035 | 0.0005 |
| Our DFT code | r2scan+rvv10 | 500 | Na2Zn4As2Se2 | 21.494 | 91 | −36961.49265 | 7.2672 8.0520 | 0.011 | 0.0015 |
| Our DFT code | r2scan+rvv10 | 500 | Na2Zn4As2Se2 | 21.500 | 91 | −36961.49264 | 7.2637 8.0484 | −0.001 | 0.0012 |
| Our DFT code | r2scan+rvv10 | 500 | Na2Zn4As2Se2 | 21.377 | 91 | −36961.54135 | 7.3453 8.1324 | −0.019 | 0.0006 |
| Our DFT code | r2scan+rvv10 | 500 | Na2Zn4As2Se2 | 21.364 | 91 | −36961.54139 | 7.3511 8.1406 | −0.001 | 0.0020 |
| Our DFT code | r2scan+rvv10 | 500 | Na2Zn4As2Se2 | 21.604 | 91 | −36961.39368 | 7.2617 7.9829 | 0.080 | 0.0005 |
| Our DFT code | r2scan+rvv10 | 500 | Na2Zn4As2Se2 | 21.662 | 91 | −36961.39523 | 7.2321 7.9430 | 0.038 | 0.0003 |
| Our DFT code | r2scan+rvv10 | 500 | Na2Zn4As2Se2 | 21.727 | 91 | −36961.39738 | 7.2026 7.8851 | 0.042 | 0.0012 |
| Our DFT code | r2scan+rvv10 | 500 | Na2Zn4As2Se2 | 21.884 | 91 | −36961.41718 | 7.0957 7.7821 | −0.223 | 0.0018 |
| Our DFT code | r2scan+rvv10 | 500 | Na2Zn4As2Se2 | 22.035 | 91 | −36961.43244 | 7.0048 7.7048 | −0.589 | 0.0019 |
| Our DFT code | r2scan+rvv10 | 500 | Na2Zn4As2Se2 | 21.902 | 91 | −36961.44770 | 7.0681 7.7928 | −0.477 | 0.0007 |
| Our DFT code | r2scan+rvv10 | 500 | Na2Zn4As2Se2 | 21.603 | 91 | −36961.45504 | 7.2186 7.9826 | −0.024 | 0.0010 |
| Our DFT code | r2scan+rvv10 | 500 | Na2Zn4As2Se2 | 21.601 | 91 | −36961.45532 | 7.2209 7.9829 | −0.011 | 0.0013 |
| Our DFT code | r2scan+rvv10 | 500 | Na2Zn4As2Se2 | 21.595 | 91 | −36961.45533 | 7.2244 7.9871 | 0.002 | 0.0011 |
| Our DFT code | r2scan+rvv10 | 500 | Na2Zn4As2Se2 | 21.427 | 91 | −36961.50674 | 7.3251 8.1010 | −0.008 | 0.0005 |
| Our DFT code | r2scan+rvv10 | 500 | Na2Zn4As2Se2 | 21.554 | 91 | −36961.43212 | 7.2767 8.0199 | 0.017 | 0.0020 |
| Our DFT code | r2scan+rvv10 | 500 | Na2Zn4As2Se2 | 21.566 | 91 | −36961.43228 | 7.2683 8.0127 | 0.003 | 0.0013 |
